# Thermal expansion and heat capacity: KRbNb3TlO9, polymorph S1401

The nominal charges in KRbNb3TlO9 are K +1, Rb +1, Nb +5, Tl +1 and O -2.

Thermal expansion and heat capacity of polymorph S1401, from harmonic phonons in the learned potential
| At 300 K | Value | Error bar | The bar covers |
| --- | --- | --- | --- |
| Volume expansion, first order (10⁻⁶/K) | 44.0 | ±5.9 | supercell, mesh and strain; the two theories |
| Volume expansion, quasi-harmonic over volume (10⁻⁶/K) | 49.7 | ±5.9 | the two theories; the fit's range |
| Grüneisen parameter, αBV/Cv | 0.96 | ±0.13 | supercell, mesh and strain; the two theories |
| Cp (J/(K mol of atoms)) | 20.04 | ±0.09 | supercell, mesh and strain; the expansion's bar |
| Vibrational entropy (J/(K mol of atoms)) | 26.15 | ±0.02 | supercell, mesh and strain |
| Static bulk modulus (GPa) | 43.2 | ±0.1 | supercell, mesh and strain |
| Bulk modulus, quasi-harmonic over volume (GPa) | 39.1 | ±0.4 | the fit's range |
| Cp (J/(g K)) | 0.400 | ±0.002 | supercell, mesh and strain; the expansion's bar |
| Debye temperature of the hot limit, from the mean square frequency (K) | 751 | not calculated | nothing |

Linear expansion of S1401 at 300 K, to first order (10⁻⁶/K)
| Run | Along a | Along b | Along c | Least principal value | Middle | Greatest |
| --- | --- | --- | --- | --- | --- | --- |
| Main | 16.3 | 5.4 | 22.4 | 2.2 | 13.7 | 28.2 |
| Repeated with other settings | 21.5 | 5.7 | 18.9 | 3.7 | 17.7 | 24.4 |

Against temperature
| T (K) | Volume expansion, first order (10⁻⁶/K) | Volume expansion, quasi-harmonic over volume (10⁻⁶/K) | Cp, first order (J/(g K)) | Bulk modulus, quasi-harmonic over volume (GPa) |
| --- | --- | --- | --- | --- |
| 100 | 32.5 | 35.0 | 0.209 | 41.7 |
| 200 | 40.8 | 44.8 | 0.333 | 40.4 |
| 300 | 44.0 | 49.7 | 0.400 | 39.1 |
| 400 | 45.6 | 53.1 | 0.438 | 37.7 |
| 600 | 47.0 | 58.5 | 0.478 | 35.0 |
| 900 | 47.7 | 66.8 | 0.504 | 30.9 |

Sources of the error bar on the first-order volume expansion of S1401, added in quadrature
| Source | Arithmetic | Change (10⁻⁶/K) |
| --- | --- | --- |
| supercell, mesh and strain | 45.84 − 44.03 | 1.81 |
| the two theories | 49.68 − 44.03 | 5.65 |

Limits and warnings
No bar covers anharmonicity beyond the quasi-harmonic level or the functional's error.
With the force constants interpolated between the supercell's own wave vectors, S1401 has imaginary modes down to 0.27i THz, which are left out of any sum that meets them. At q = (1/8, 0, 1/8) in the conventional cell's reciprocal axes, interpolation gives 0.27i THz, and a supercell that holds that wave vector gives 0.27 THz. So that mode is an artefact of the interpolation.
For Tl in S1401 63% of the rms force isn't harmonic at 300 K, so that element's motion is rough from there.
No separate long-range electric term is added to the phonons, so the splitting of longitudinal from transverse optical modes is missing at Γ and rough near it.
Values above room temperature assume that the phase survives.

Wall time and hardware
The relaxation and the phonons at rest, under strain and at each volume, with their tests, in the learned potential, for S1401 (60 atoms in the cell): 178 s on one H100 and 20 CPU cores, both shared with up to five other calculations.
